# A search under pressure: Mn3VSb3O13

DFT here is VASP in r²SCAN+rVV10.

P1 at 12 GPa, as DFT relaxed it:
P1; a 4.665, b 7.691, c 11.998, α 77.3, β 89.4, γ 89.1
Mn 0.029 0.821 0.261
Mn 0.502 0.155 0.255
Mn 0.997 0.437 0.365
Mn 0.997 0.256 0.138
Mn 0.505 0.865 0.699
Mn 0.017 0.534 0.712
V 0.514 0.392 0.942
V 0.000 0.725 0.898
Sb 0.019 0.029 0.453
Sb 0.524 0.585 0.137
Sb 0.529 0.678 0.493
Sb 0.995 0.134 0.813
Sb 0.483 0.979 0.032
Sb 0.501 0.271 0.585
O 0.241 0.617 0.249
O 0.792 0.650 0.370
O 0.327 0.396 0.090
O 0.751 0.399 0.237
O 0.830 0.005 0.310
O 0.299 0.868 0.397
O 0.700 0.180 0.052
O 0.245 0.012 0.163
O 0.725 0.805 0.141
O 0.277 0.762 0.023
O 0.749 0.226 0.462
O 0.205 0.233 0.347
O 0.772 0.549 0.004
O 0.801 0.705 0.782
O 0.273 0.545 0.870
O 0.742 0.475 0.592
O 0.237 0.304 0.707
O 0.220 0.921 0.811
O 0.771 0.944 0.917
O 0.268 0.064 0.575
O 0.734 0.099 0.692
O 0.301 0.696 0.624
O 0.780 0.849 0.545
O 0.262 0.172 0.934
O 0.782 0.344 0.832
O 0.293 0.466 0.476
Mn has 4 or 6 O at 1.87–2.26 Å; V has 6 O at 1.71–2.10 Å; Sb has 6 O at 1.92–2.05 Å.

VASP's OSZICAR for P1 at 12 GPa, and the stress from its OUTCAR, to which the script adds a correction for the finite basis (the Pulay stress):
       N       E                     dE             d eps       ncg     rms          rms(c)
DAV:   1     0.143877572415E+05    0.14388E+05   -0.76364E+04 86648   0.140E+04
DAV:   2     0.620854555306E+04   -0.81792E+04   -0.69097E+04 67880   0.271E+03
DAV:   3     0.145344740440E+04   -0.47551E+04   -0.44274E+04 74664   0.110E+03
DAV:   4     0.159156028910E+02   -0.14375E+04   -0.13025E+04 93488   0.793E+02
DAV:   5    -0.439979470934E+03   -0.45590E+03   -0.41045E+03 96296   0.616E+02
DAV:   6    -0.596343527708E+03   -0.15636E+03   -0.14698E+03 95248   0.375E+02    0.867E+01
DAV:   7    -0.493544518106E+03    0.10280E+03   -0.59755E+02 96736   0.232E+02    0.550E+01
DAV:   8    -0.492832495749E+03    0.71202E+00   -0.21840E+02 98368   0.171E+02    0.344E+01
DAV:   9    -0.501009950913E+03   -0.81775E+01   -0.10192E+02 98368   0.973E+01    0.275E+01
DAV:  10    -0.503594344225E+03   -0.25844E+01   -0.38953E+01 98368   0.650E+01    0.241E+01
DAV:  11    -0.504825539876E+03   -0.12312E+01   -0.18566E+01 97744   0.414E+01    0.162E+01
DAV:  12    -0.505461344931E+03   -0.63581E+00   -0.65297E+00 89392   0.319E+01    0.774E+00
DAV:  13    -0.505386850259E+03    0.74495E-01   -0.31315E+00 97944   0.216E+01    0.526E+00
DAV:  14    -0.505395436077E+03   -0.85858E-02   -0.12116E+00 98080   0.107E+01    0.208E+00
DAV:  15    -0.505416027684E+03   -0.20592E-01   -0.50557E-01 96608   0.768E+00    0.252E+00
DAV:  16    -0.505436475613E+03   -0.20448E-01   -0.18930E-01 98368   0.416E+00    0.993E-01
DAV:  17    -0.505440413536E+03   -0.39379E-02   -0.75220E-02 97944   0.290E+00    0.120E+00
DAV:  18    -0.505443579170E+03   -0.31656E-02   -0.31386E-02 98328   0.185E+00    0.335E-01
DAV:  19    -0.505444909811E+03   -0.13306E-02   -0.13600E-02 98248   0.105E+00    0.182E-01
DAV:  20    -0.505445473939E+03   -0.56413E-03   -0.55501E-03 98368   0.703E-01    0.124E-01
DAV:  21    -0.505445752788E+03   -0.27885E-03   -0.23199E-03 83224   0.380E-01    0.527E-02
DAV:  22    -0.505445865657E+03   -0.11287E-03   -0.11047E-03 79336   0.291E-01    0.321E-02
DAV:  23    -0.505445913020E+03   -0.47363E-04   -0.48524E-04 68824   0.198E-01    0.229E-02
DAV:  24    -0.505445951141E+03   -0.38121E-04   -0.23789E-04 59424   0.128E-01    0.182E-02
DAV:  25    -0.505445966715E+03   -0.15574E-04   -0.11074E-04 56504   0.970E-02    0.101E-02
DAV:  26    -0.505445975271E+03   -0.85564E-05   -0.54845E-05 49872   0.740E-02
   1 F= -.50544598E+03 E0= -.50544379E+03  d E =-.437023E-02  mag=    25.9997
  in kB     110.66050   110.50552   110.62820    -0.00086     0.08466     0.17856
  external pressure =      110.60 kB  Pullay stress =        0.00 kB

P2 at 12 GPa, as DFT relaxed it:
P1; a 4.654, b 7.708, c 11.875, α 78.2, β 89.6, γ 89.9
Mn 0.005 0.171 0.732
Mn 0.510 0.325 0.513
Mn 0.005 0.689 0.975
Mn 0.033 0.880 0.192
Mn 0.501 0.604 0.106
Mn 0.978 0.265 0.084
V 0.503 0.838 0.766
V 0.519 0.712 0.406
Sb 0.009 0.971 0.538
Sb 0.520 0.433 0.858
Sb 0.017 0.568 0.631
Sb 0.505 0.114 0.311
Sb 0.497 0.034 0.959
Sb 0.016 0.474 0.281
O 0.251 0.396 0.739
O 0.793 0.355 0.630
O 0.304 0.643 0.870
O 0.751 0.614 0.755
O 0.752 0.979 0.676
O 0.226 0.145 0.598
O 0.716 0.856 0.902
O 0.260 0.000 0.823
O 0.738 0.217 0.850
O 0.279 0.252 0.962
O 0.791 0.754 0.526
O 0.230 0.786 0.649
O 0.741 0.466 0.992
O 0.734 0.310 0.223
O 0.189 0.442 0.130
O 0.765 0.506 0.400
O 0.297 0.665 0.278
O 0.231 0.092 0.193
O 0.773 0.061 0.074
O 0.275 0.928 0.418
O 0.733 0.906 0.301
O 0.263 0.290 0.368
O 0.740 0.134 0.448
O 0.274 0.847 0.057
O 0.843 0.680 0.165
O 0.286 0.545 0.511
Mn has 4 or 6 O at 1.85–2.18 Å; V has 6 O at 1.78–2.10 Å; Sb has 6 O at 1.89–2.04 Å.

VASP's OSZICAR for P2 at 12 GPa, and the stress from its OUTCAR, to which the script adds a correction for the finite basis (the Pulay stress):
       N       E                     dE             d eps       ncg     rms          rms(c)
DAV:   1     0.104902981045E+05    0.10490E+05   -0.12340E+05 97065   0.135E+04
DAV:   2     0.382459811686E+04   -0.66657E+04   -0.57233E+04 84030   0.282E+03
DAV:   3     0.524277055909E+03   -0.33003E+04   -0.30681E+04 89355   0.101E+03
DAV:   4    -0.363218843705E+03   -0.88750E+03   -0.81447E+03 97275   0.621E+02
DAV:   5    -0.596016727972E+03   -0.23280E+03   -0.22188E+03 96810   0.492E+02
DAV:   6    -0.667251965830E+03   -0.71235E+02   -0.68507E+02100290   0.247E+02    0.944E+01
DAV:   7    -0.503111152716E+03    0.16414E+03   -0.33508E+02 95415   0.208E+02    0.542E+01
DAV:   8    -0.505301767665E+03   -0.21906E+01   -0.12103E+02101760   0.117E+02    0.504E+01
DAV:   9    -0.505057745758E+03    0.24402E+00   -0.12003E+02100320   0.789E+01    0.414E+01
DAV:  10    -0.505196666871E+03   -0.13892E+00   -0.24851E+01100575   0.473E+01    0.353E+01
DAV:  11    -0.504931386310E+03    0.26528E+00   -0.10395E+01 98730   0.441E+01    0.232E+01
DAV:  12    -0.505470411011E+03   -0.53902E+00   -0.10327E+01 86970   0.403E+01    0.175E+01
DAV:  13    -0.504948621711E+03    0.52179E+00   -0.35434E+00101370   0.186E+01    0.934E+00
DAV:  14    -0.505189904596E+03   -0.24128E+00   -0.11367E+00101220   0.103E+01    0.699E+00
DAV:  15    -0.505472995310E+03   -0.28309E+00   -0.54391E-01101550   0.769E+00    0.435E+00
DAV:  16    -0.505485296549E+03   -0.12301E-01   -0.42100E-01 98340   0.830E+00    0.276E+00
DAV:  17    -0.505455914164E+03    0.29382E-01   -0.14766E-01 96780   0.434E+00    0.160E+00
DAV:  18    -0.505467749701E+03   -0.11836E-01   -0.62814E-02101760   0.195E+00    0.141E+00
DAV:  19    -0.505479884276E+03   -0.12135E-01   -0.14876E-02100950   0.120E+00    0.108E+00
DAV:  20    -0.505486738644E+03   -0.68544E-02   -0.31438E-02101445   0.199E+00    0.488E-01
DAV:  21    -0.505489298541E+03   -0.25599E-02   -0.78876E-03101580   0.928E-01    0.282E-01
DAV:  22    -0.505489802974E+03   -0.50443E-03   -0.25913E-03 99420   0.614E-01    0.171E-01
DAV:  23    -0.505489916517E+03   -0.11354E-03   -0.78402E-04 91920   0.339E-01    0.135E-01
DAV:  24    -0.505490050394E+03   -0.13388E-03   -0.41439E-04 83040   0.292E-01    0.683E-02
DAV:  25    -0.505490105459E+03   -0.55064E-04   -0.23095E-04 79005   0.179E-01    0.400E-02
DAV:  26    -0.505490113116E+03   -0.76573E-05   -0.75768E-05 61200   0.121E-01
   1 F= -.50549011E+03 E0= -.50548598E+03  d E =-.827577E-02  mag=    25.9998
  in kB     110.45491   110.93547   110.21448    -0.25056    -0.05096     0.18548
  external pressure =      110.53 kB  Pullay stress =        0.00 kB

P3 at 12 GPa, as DFT relaxed it:
P1; a 7.682, b 7.702, c 7.759, α 72.2, β 71.5, γ 72.9
Mn 0.394 0.727 0.832
Mn 0.780 0.572 0.093
Mn 0.029 0.776 0.679
Mn 0.932 0.181 0.355
Mn 0.265 0.129 0.540
Mn 0.569 0.268 0.120
V 0.606 0.107 0.733
V 0.204 0.360 0.912
Sb 0.986 0.958 0.999
Sb 0.679 0.843 0.424
Sb 0.802 0.429 0.734
Sb 0.102 0.538 0.311
Sb 0.454 0.494 0.459
Sb 0.363 0.947 0.143
O 0.871 0.788 0.954
O 0.649 0.364 0.611
O 0.343 0.295 0.670
O 0.882 0.972 0.266
O 0.834 0.027 0.625
O 0.497 0.902 0.892
O 0.541 0.041 0.543
O 0.949 0.450 0.883
O 0.694 0.353 0.265
O 0.804 0.696 0.625
O 0.579 0.507 0.929
O 0.476 0.708 0.549
O 0.506 0.681 0.217
O 0.350 0.371 0.316
O 0.188 0.747 0.108
O 0.833 0.634 0.311
O 0.236 0.582 0.822
O 0.180 0.636 0.476
O 0.013 0.339 0.536
O 0.071 0.393 0.163
O 0.569 0.992 0.216
O 0.166 0.936 0.760
O 0.433 0.208 0.978
O 0.197 0.013 0.368
O 0.144 0.106 0.019
O 0.798 0.171 0.900
Mn has 5 or 6 O at 1.88–2.42 Å; V has 5 or 6 O at 1.70–2.16 Å, not counting any longer bonds; Sb has 6 or 7 O at 1.90–2.22 Å.

VASP's OSZICAR for P3 at 12 GPa, and the stress from its OUTCAR, to which the script adds a correction for the finite basis (the Pulay stress):
       N       E                     dE             d eps       ncg     rms          rms(c)
DAV:   1     0.142411703449E+05    0.14241E+05   -0.77660E+04 23136   0.137E+04
DAV:   2     0.615935485193E+04   -0.80818E+04   -0.68148E+04 17904   0.270E+03
DAV:   3     0.142266570480E+04   -0.47367E+04   -0.44083E+04 19944   0.110E+03
DAV:   4     0.515201803116E+01   -0.14175E+04   -0.12825E+04 24680   0.789E+02
DAV:   5    -0.443592101000E+03   -0.44874E+03   -0.40261E+03 25464   0.611E+02
DAV:   6    -0.597933967281E+03   -0.15434E+03   -0.14437E+03 25200   0.371E+02    0.851E+01
DAV:   7    -0.491190171625E+03    0.10674E+03   -0.59203E+02 25544   0.233E+02    0.528E+01
DAV:   8    -0.493352187411E+03   -0.21620E+01   -0.22037E+02 25984   0.168E+02    0.394E+01
DAV:   9    -0.500211898316E+03   -0.68597E+01   -0.95075E+01 25984   0.936E+01    0.350E+01
DAV:  10    -0.502298411009E+03   -0.20865E+01   -0.43487E+01 25984   0.663E+01    0.294E+01
DAV:  11    -0.502151457192E+03    0.14695E+00   -0.18799E+01 25024   0.466E+01    0.236E+01
DAV:  12    -0.502740844039E+03   -0.58939E+00   -0.13542E+01 24136   0.392E+01    0.159E+01
DAV:  13    -0.503164383435E+03   -0.42354E+00   -0.11530E+01 25592   0.248E+01    0.113E+01
DAV:  14    -0.503375932901E+03   -0.21155E+00   -0.44816E+00 25088   0.156E+01    0.851E+00
DAV:  15    -0.503525944837E+03   -0.15001E+00   -0.72073E-01 25984   0.738E+00    0.726E+00
DAV:  16    -0.503600675321E+03   -0.74730E-01   -0.86628E-01 25344   0.113E+01    0.239E+00
DAV:  17    -0.503623933756E+03   -0.23258E-01   -0.33735E-01 25400   0.580E+00    0.174E+00
DAV:  18    -0.503647207696E+03   -0.23274E-01   -0.11370E-01 25856   0.302E+00    0.121E+00
DAV:  19    -0.503658148974E+03   -0.10941E-01   -0.47400E-02 25968   0.193E+00    0.762E-01
DAV:  20    -0.503661975895E+03   -0.38269E-02   -0.22360E-02 25720   0.144E+00    0.409E-01
DAV:  21    -0.503662948998E+03   -0.97310E-03   -0.10318E-02 25704   0.117E+00    0.258E-01
DAV:  22    -0.503663324632E+03   -0.37563E-03   -0.34958E-03 25792   0.620E-01    0.214E-01
DAV:  23    -0.503663505759E+03   -0.18113E-03   -0.18094E-03 21968   0.407E-01    0.951E-02
DAV:  24    -0.503663576293E+03   -0.70534E-04   -0.71710E-04 19744   0.277E-01    0.590E-02
DAV:  25    -0.503663605275E+03   -0.28982E-04   -0.26721E-04 17200   0.152E-01    0.399E-02
DAV:  26    -0.503663621795E+03   -0.16520E-04   -0.12142E-04 14768   0.111E-01    0.245E-02
DAV:  27    -0.503663634751E+03   -0.12956E-04   -0.56809E-05 12920   0.875E-02    0.131E-02
DAV:  28    -0.503663638783E+03   -0.40322E-05   -0.25076E-05 11952   0.694E-02
   1 F= -.50366364E+03 E0= -.50366364E+03  d E =-.528497E-12  mag=    28.0002
  in kB     110.82817   110.98699   110.92344     0.12259     0.08639     0.07703
  external pressure =      110.91 kB  Pullay stress =        0.00 kB

MnSb2O6 at 12 GPa, as DFT relaxed it:
P321; a 8.694, b 8.694, c 4.545, α 90.0, β 90.0, γ 120.0
Mn 3f 0.000 0.633 0.500
Sb 1b 0.000 0.000 0.500
Sb 2d 0.667 0.333 0.998
Sb 3e 0.000 0.305 0.000
O 6g 0.780 0.224 0.231
O 6g 0.588 0.471 0.764
O 6g 0.100 0.885 0.260
Mn has 6 O at 2.05–2.20 Å; Sb has 6 O at 1.95–2.00 Å.

VASP's OSZICAR for MnSb2O6 at 12 GPa, and the stress from its OUTCAR, to which the script adds a correction for the finite basis (the Pulay stress):
       N       E                     dE             d eps       ncg     rms          rms(c)
DAV:   1     0.840815075869E+04    0.84082E+04   -0.49483E+04 11528   0.158E+04
DAV:   2     0.349795264275E+04   -0.49102E+04   -0.42075E+04  9992   0.280E+03
DAV:   3     0.791287012426E+03   -0.27067E+04   -0.25243E+04 10728   0.986E+02
DAV:   4    -0.522393737007E+02   -0.84353E+03   -0.76691E+03 13112   0.736E+02
DAV:   5    -0.321935397080E+03   -0.26970E+03   -0.25039E+03 13488   0.588E+02
DAV:   6    -0.409046371141E+03   -0.87111E+02   -0.82266E+02 13636   0.345E+02    0.795E+01
DAV:   7    -0.343823139030E+03    0.65223E+02   -0.30066E+02 13184   0.241E+02    0.517E+01
DAV:   8    -0.347278772698E+03   -0.34556E+01   -0.99001E+01 13728   0.138E+02    0.386E+01
DAV:   9    -0.347918159269E+03   -0.63939E+00   -0.64633E+01 13712   0.147E+02    0.152E+01
DAV:  10    -0.349344382992E+03   -0.14262E+01   -0.24034E+01 13692   0.862E+01    0.165E+01
DAV:  11    -0.350268486445E+03   -0.92410E+00   -0.64492E+00 13728   0.343E+01    0.956E+00
DAV:  12    -0.349897806869E+03    0.37068E+00   -0.49156E+00 13708   0.481E+01    0.365E+00
DAV:  13    -0.350009855181E+03   -0.11205E+00   -0.13000E+00 13728   0.162E+01    0.271E+00
DAV:  14    -0.350040073597E+03   -0.30218E-01   -0.33708E-01 13720   0.792E+00    0.267E+00
DAV:  15    -0.350031324096E+03    0.87495E-02   -0.10631E-01 13720   0.542E+00    0.251E+00
DAV:  16    -0.350027247984E+03    0.40761E-02   -0.13614E-01 13336   0.612E+00    0.137E+00
DAV:  17    -0.350025876470E+03    0.13715E-02   -0.33531E-02 13256   0.321E+00    0.476E-01
DAV:  18    -0.350025810313E+03    0.66158E-04   -0.81137E-03 13720   0.105E+00    0.329E-01
DAV:  19    -0.350025702166E+03    0.10815E-03   -0.20344E-03 13700   0.575E-01    0.203E-01
DAV:  20    -0.350025645262E+03    0.56903E-04   -0.92754E-04 13724   0.532E-01    0.327E-02
DAV:  21    -0.350025699020E+03   -0.53758E-04   -0.39115E-04 12596   0.279E-01    0.526E-02
DAV:  22    -0.350025709541E+03   -0.10521E-04   -0.10396E-04 10104   0.211E-01    0.466E-02
DAV:  23    -0.350025728812E+03   -0.19271E-04   -0.37329E-05  7648   0.120E-01    0.349E-02
DAV:  24    -0.350025711668E+03    0.17144E-04   -0.14000E-05  6332   0.114E-01    0.130E-02
DAV:  25    -0.350025713773E+03   -0.21056E-05   -0.37896E-05  7692   0.719E-02
   1 F= -.35002571E+03 E0= -.35002571E+03  d E =-.258603E-05  mag=    15.0001
  in kB     114.31767   114.31767   114.04358    -0.00000    -0.00000    -0.00000
  external pressure =      114.23 kB  Pullay stress =        0.00 kB

VSbO4 at 12 GPa, as DFT relaxed it:
I41md; a 6.388, b 6.388, c 6.139, α 90.0, β 90.0, γ 90.0
V 4a 0.000 0.000 0.006
Sb 4a 0.000 0.000 0.493
O 8b 0.699 0.000 0.002
O 8b 0.307 0.000 0.496
V has 6 O at 1.92–2.02 Å; Sb has 6 O at 1.95–1.98 Å.

VASP's OSZICAR for VSbO4 at 12 GPa, and the stress from its OUTCAR, to which the script adds a correction for the finite basis (the Pulay stress):
       N       E                     dE             d eps       ncg     rms          rms(c)
DAV:   1     0.162581536640E+04    0.16258E+04   -0.47943E+04  9168   0.119E+04
DAV:   2     0.954339690575E+02   -0.15304E+04   -0.13938E+04 10960   0.216E+03
DAV:   3    -0.194570765178E+03   -0.29000E+03   -0.28210E+03 11520   0.477E+02
DAV:   4    -0.214563001025E+03   -0.19992E+02   -0.19830E+02 11520   0.103E+02
DAV:   5    -0.215319849317E+03   -0.75685E+00   -0.75422E+00  9088   0.201E+01
DAV:   6    -0.215469652203E+03   -0.14980E+00   -0.14973E+00 10720   0.110E+01    0.532E+01
DAV:   7    -0.153497702897E+03    0.61972E+02   -0.79400E+01 10368   0.102E+02    0.321E+01
DAV:   8    -0.153144358975E+03    0.35334E+00   -0.81938E+00 11344   0.623E+01    0.271E+01
DAV:   9    -0.153506019039E+03   -0.36166E+00   -0.35215E+00 10656   0.531E+01    0.170E+01
DAV:  10    -0.153665460606E+03   -0.15944E+00   -0.14437E+00 11520   0.227E+01    0.106E+01
DAV:  11    -0.153836290036E+03   -0.17083E+00   -0.52269E-01 10720   0.810E+00    0.195E+00
DAV:  12    -0.153832700976E+03    0.35891E-02   -0.96971E-02 11008   0.794E+00    0.209E+00
DAV:  13    -0.153838952010E+03   -0.62510E-02   -0.20237E-02 11360   0.229E+00    0.685E-01
DAV:  14    -0.153839277523E+03   -0.32551E-03   -0.30083E-03 11424   0.872E-01    0.446E-01
DAV:  15    -0.153840009387E+03   -0.73186E-03   -0.86535E-04 11136   0.354E-01    0.111E-01
DAV:  16    -0.153840093856E+03   -0.84469E-04   -0.15528E-04 11024   0.178E-01    0.512E-02
DAV:  17    -0.153840120867E+03   -0.27012E-04   -0.11667E-04  9344   0.113E-01    0.397E-02
DAV:  18    -0.153840123388E+03   -0.25205E-05   -0.50421E-05  7216   0.540E-02    0.430E-02
DAV:  19    -0.153840124688E+03   -0.13003E-05   -0.38894E-06  5440   0.250E-02
   1 F= -.15384012E+03 E0= -.15384012E+03  d E =-.991148E-12  mag=     3.9999
  in kB     111.26063   111.26063   111.64283    -0.00000    -0.00000     0.00000
  external pressure =      111.39 kB  Pullay stress =        0.00 kB

MnVSbO6 at 12 GPa, as DFT relaxed it:
Pbcn; a 4.485, b 16.494, c 4.897, α 90.0, β 90.0, γ 90.0
Mn 4c 0.000 0.946 0.750
V 4c 0.500 0.899 0.250
Sb 4c 0.500 0.783 0.750
O 8d 0.722 0.869 0.938
O 8d 0.755 0.961 0.401
O 8d 0.758 0.703 0.919
Mn has 6 O at 2.00–2.04 Å; V has 6 O at 1.70–2.16 Å; Sb has 6 O at 1.94–1.97 Å.

VASP's OSZICAR for MnVSbO6 at 12 GPa, and the stress from its OUTCAR, to which the script adds a correction for the finite basis (the Pulay stress):
       N       E                     dE             d eps       ncg     rms          rms(c)
DAV:   1     0.111574611752E+05    0.11157E+05   -0.94077E+04 27708   0.125E+04
DAV:   2     0.447707418062E+04   -0.66804E+04   -0.57892E+04 20852   0.253E+03
DAV:   3     0.860852988592E+03   -0.36162E+04   -0.33870E+04 24224   0.107E+03
DAV:   4    -0.161592040822E+03   -0.10224E+04   -0.91602E+03 28308   0.715E+02
DAV:   5    -0.467193493430E+03   -0.30560E+03   -0.28050E+03 28184   0.543E+02
DAV:   6    -0.571548411514E+03   -0.10435E+03   -0.99172E+02 28784   0.306E+02    0.802E+01
DAV:   7    -0.443280776953E+03    0.12827E+03   -0.39496E+02 29152   0.208E+02    0.514E+01
DAV:   8    -0.440163836926E+03    0.31169E+01   -0.17396E+02 29136   0.168E+02    0.423E+01
DAV:   9    -0.440235922282E+03   -0.72085E-01   -0.72758E+01 29376   0.922E+01    0.317E+01
DAV:  10    -0.442469510953E+03   -0.22336E+01   -0.25145E+01 29344   0.527E+01    0.287E+01
DAV:  11    -0.445894651589E+03   -0.34251E+01   -0.12128E+01 28960   0.455E+01    0.221E+01
DAV:  12    -0.443351364872E+03    0.25433E+01   -0.40056E+00 25696   0.369E+01    0.803E+00
DAV:  13    -0.443560897933E+03   -0.20953E+00   -0.27621E+00 29072   0.180E+01    0.422E+00
DAV:  14    -0.443549549472E+03    0.11348E-01   -0.10528E+00 29304   0.974E+00    0.224E+00
DAV:  15    -0.443593382929E+03   -0.43833E-01   -0.37735E-01 29208   0.605E+00    0.179E+00
DAV:  16    -0.443577299198E+03    0.16084E-01   -0.18058E-01 29344   0.567E+00    0.911E-01
DAV:  17    -0.443584814650E+03   -0.75155E-02   -0.92892E-02 29336   0.260E+00    0.616E-01
DAV:  18    -0.443586623060E+03   -0.18084E-02   -0.34198E-02 27824   0.219E+00    0.151E-01
DAV:  19    -0.443588338323E+03   -0.17153E-02   -0.16949E-02 29376   0.947E-01    0.170E-01
DAV:  20    -0.443588659205E+03   -0.32088E-03   -0.52987E-03 27376   0.654E-01    0.122E-01
DAV:  21    -0.443588733289E+03   -0.74084E-04   -0.19958E-03 23448   0.343E-01    0.755E-02
DAV:  22    -0.443588769619E+03   -0.36330E-04   -0.94955E-04 22416   0.262E-01    0.222E-02
DAV:  23    -0.443588806512E+03   -0.36893E-04   -0.37535E-04 19264   0.165E-01    0.135E-02
DAV:  24    -0.443588820116E+03   -0.13604E-04   -0.16056E-04 17280   0.110E-01    0.110E-02
DAV:  25    -0.443588826701E+03   -0.65849E-05   -0.72522E-05 15712   0.869E-02
   1 F= -.44358883E+03 E0= -.44358864E+03  d E =-.368083E-03  mag=    20.0001
  in kB     109.44650   108.69623   110.03547     0.00000     0.00000     0.00000
  external pressure =      109.39 kB  Pullay stress =        0.00 kB

Mn3O4 at 12 GPa, as DFT relaxed it:
Pbcm; a 2.927, b 9.609, c 9.423, α 90.0, β 90.0, γ 90.0
Mn 4d 0.802 0.859 0.750
Mn 8e 0.283 0.884 0.430
O 4c 0.843 0.750 0.500
O 4d 0.701 0.203 0.750
O 8e 0.284 0.529 0.114
Mn has 6 O at 1.89–2.26 Å.

VASP's OSZICAR for Mn3O4 at 12 GPa, and the stress from its OUTCAR, to which the script adds a correction for the finite basis (the Pulay stress):
       N       E                     dE             d eps       ncg     rms          rms(c)
DAV:   1     0.967572737367E+04    0.96757E+04   -0.11326E+05 51676   0.301E+03
DAV:   2     0.210701622267E+04   -0.75687E+04   -0.70205E+04 50864   0.126E+03
DAV:   3     0.119110946148E+03   -0.19879E+04   -0.17871E+04 69796   0.865E+02
DAV:   4    -0.358385249156E+03   -0.47750E+03   -0.39307E+03 79976   0.519E+02
DAV:   5    -0.471990306715E+03   -0.11361E+03   -0.10015E+03 72584   0.311E+02
DAV:   6    -0.497322339391E+03   -0.25332E+02   -0.24249E+02 81320   0.128E+02    0.623E+01
DAV:   7    -0.352532857459E+03    0.14479E+03   -0.12443E+02 73280   0.145E+02    0.251E+01
DAV:   8    -0.341316304193E+03    0.11217E+02   -0.63880E+01 79848   0.816E+01    0.121E+01
DAV:   9    -0.342466849757E+03   -0.11505E+01   -0.54997E+00 74000   0.330E+01    0.869E+00
DAV:  10    -0.342356543218E+03    0.11031E+00   -0.16985E+00 80008   0.130E+01    0.488E+00
DAV:  11    -0.342452514313E+03   -0.95971E-01   -0.88095E-01 64856   0.114E+01    0.243E+00
DAV:  12    -0.342503053344E+03   -0.50539E-01   -0.13404E-01 75400   0.544E+00    0.944E-01
DAV:  13    -0.342507149122E+03   -0.40958E-02   -0.55156E-02 77288   0.332E+00    0.462E-01
DAV:  14    -0.342506784122E+03    0.36500E-03   -0.12889E-02 68944   0.201E+00    0.191E-01
DAV:  15    -0.342507178726E+03   -0.39460E-03   -0.24594E-03 79976   0.468E-01    0.122E-01
DAV:  16    -0.342507191928E+03   -0.13201E-04   -0.85796E-04 67904   0.386E-01    0.509E-02
DAV:  17    -0.342507237651E+03   -0.45724E-04   -0.19292E-04 62824   0.224E-01    0.186E-02
DAV:  18    -0.342507233306E+03    0.43451E-05   -0.16060E-05 38840   0.104E-01
   1 F= -.34250723E+03 E0= -.34250251E+03  d E =-.943736E-02  mag=    51.8580
  in kB     101.25508   101.74640   102.36216     0.00000     0.00000     0.00000
  external pressure =      101.79 kB  Pullay stress =        0.00 kB

Further known sources of error: the choice of spin order or orbital filling.
